# The study of a defect in HSE06 for S134: LiPa2Cr6CuO24

Its self-consistent runs, the preliminary ones and those for corrections included. Energies and band edges depend on the cutoff and k-points, and different programs and functionals share no zero. A gap that is reported also takes in k-points off these meshes
| Program | Functional | Cutoff (eV) | Cell | Å³/atom | k-points | Energy (eV) | Band edges on its mesh (eV) | Pressure (GPa) | Largest force (eV/Å) |
| --- | --- | --- | --- | --- | --- | --- | --- | --- | --- |
| Our DFT code | r2scan+rvv10 | 500 | Li1Cu1Cr6Pa2O24 | 13.186 | 14 | −68084.57163 | 6.1695 6.8766 | −0.114 | 0.0645 |
| Our DFT code | r2scan+rvv10 | 500 | Li1Cu1Cr6Pa2O24 | 13.194 | 23 | −68084.57352 | 6.1719 6.8744 | 0.001 | 0.0071 |
| Our DFT code | r2scan+rvv10 | 500 | Li1Cu1Cr6Pa2O24 | 13.194 | 52 | −68084.57356 | 6.1796 6.8694 | 0.001 | 0.0071 |
| Our DFT code | r2scan+rvv10 | 500 | Li1Cu1Cr6Pa2O24 | 13.194 | 50 | −68084.57362 | 6.1710 6.8694 | 0.001 | 0.0071 |
| Our DFT code | r2scan (the frozen core as stored) | 500 | Li1Cu1Cr6Pa2O24 | 13.194 | 14 | −68104.86591 | 6.1786 6.8822 | 1.003 | 0.0647 |
| Our DFT code | r2scan (the frozen core as stored) | 500 | Li1Cu1Cr6Pa2O24 | 13.194 | 50 | −68104.86599 | 6.1819 6.8819 | 1.003 | 0.0647 |
| Our DFT code | r2scan (the frozen core as stored) | 500 | Li1Cu1Cr6Pa2O24 | 13.194 | 50 | −68104.86599 | 6.1819 6.8819 |  |  |
| Our DFT code | hse06 (the frozen core as stored) | 500 | Li1Cu1Cr6Pa2O24 | 13.194 | 10 | −68000.86735 | 5.8408 7.2491 |  |  |
| Our DFT code | r2scan (the frozen core as stored) | 500 | Li1Cu1Cr6Pa2O24 | 13.194 | 23 | −68104.86589 | 6.1828 6.8872 | 1.004 | 0.0647 |
| VASP | r2scan | 420 | Li1Cu1Cr6Pa2O24 | 13.194 | 23 | −475.36377 |  | −1.586 | 0.2075 |
| VASP | r2scan+rvv10 | 420 | Li1Cu1Cr6Pa2O24 | 13.194 | 23 | −467.40699 |  | −2.562 | 0.2610 |
| Our DFT code | r2scan | 500 | Li1Cu1Cr6Pa2O24 | 13.194 | 14 | −68104.83245 | 6.1790 6.8819 | 1.029 | 0.0580 |
| Our DFT code | r2scan | 500 | Li1Cu1Cr6Pa2O24 | 13.194 | 50 | −68104.83253 | 6.1823 6.8814 | 1.029 | 0.0580 |
| Our DFT code | r2scan | 500 | Li1Cu1Cr6Pa2O24 | 13.194 | 31 | −68104.83243 | 6.1755 6.8869 |  |  |
| Our DFT code | r2scan | 500 | Li1Cu1Cr6Pa2O24 | 13.194 | 50 | −68104.83253 | 6.1823 6.8814 |  |  |

Its other runs
| Program | Run | Functional | Cutoff or basis | Atoms | k-mesh | Charge | Energy (eV) | Levels round the gap (eV) |
| --- | --- | --- | --- | --- | --- | --- | --- | --- |
| VASP | supercell | pbesol | 300 eV | 68 | one point |  | −557.34387 | 3.216 3.315 3.992 4.082 |
| VASP | supercell | pbesol | 300 eV | 67 | one point | +2 | −556.82803 | 3.035 3.149 3.853 3.882 |
| VASP | supercell | pbesol | 300 eV | 67 | one point | +2 | −557.34426 | 3.092 3.166 3.657 3.771 |
| VASP | supercell | pbesol | 300 eV | 67 | one point | +2 | −556.91782 | 2.931 3.170 3.704 3.738 |
| VASP | supercell | pbesol | 300 eV | 67 | one point |  | −548.76928 | 3.261 3.893 4.036 4.059 |
| VASP | supercell | pbesol | 300 eV | 67 | one point | +2 | −556.27866 | 3.032 3.206 3.579 3.842 |
| VASP | supercell | pbesol | 300 eV | 67 | one point |  | −549.68499 | 3.258 3.945 3.974 4.046 |
| VASP | supercell | pbesol | 300 eV | 67 | one point | +1 | −553.72544 | 3.202 3.585 3.826 3.937; 3.132 3.198 3.932 3.973 |
| VASP | supercell | pbesol | 300 eV | 67 | one point | +1 | −553.72917 | 3.204 3.560 3.812 3.935; 3.130 3.201 3.927 3.966 |
| VASP | supercell | r2scan+rvv10 | 420 eV | 68 | one point |  | −934.83475 | 2.873 2.962 3.700 3.774 |
| VASP | supercell | r2scan+rvv10 | 420 eV | 67 | one point | +2 | −933.22008 | 2.746 2.835 3.385 3.478 |
| VASP | supercell | r2scan+rvv10 | 420 eV | 67 | one point |  | −926.19241 | 2.914 3.627 3.684 3.762 |
| VASP | supercell | r2scan+rvv10 | 420 eV | 67 | one point | +1 | −930.14907 | 2.842 2.901 3.434 3.571; 2.594 2.835 3.659 3.689 |
| VASP | supercell | pbesol | 300 eV | 68 | one point |  | −557.34284 | 3.211 3.307 3.992 4.082 |
| VASP | supercell | hse06 | 420 eV | 67 | one point | +2 | −670.12443 | 2.472 2.568 3.782 3.852 |
| VASP | supercell | hse06 | 420 eV | 68 | one point |  | −672.52444 | 2.592 2.654 4.104 4.207 |
| VASP | supercell | hse06 | 420 eV | 67 | one point | +1 | −667.84921 | 2.483 2.832 3.718 3.817; 0.728 0.825 3.977 4.039 |
| VASP | supercell | hse06 | 420 eV | 67 | one point |  | −662.85425 | 2.588 3.478 3.956 4.067 |
